# Excerpts of the DFT runs: NaInAgHgO2

Calculated with VASP (r²SCAN+rVV10).

The nominal charges in NaInAgHgO2 are Na +1, In +1, Ag +1, Hg +1 and O -2.

VASP, the last line of OSZICAR for every state that had DFT:
polymorph F1, state F1-1, 36 atoms: 1 F= -.66975118E+03 E0= -.66974317E+03  d E =-.160329E-01
    E0 / atoms = -669.74317 / 36 = -18.60398 eV
polymorph S169, state S169, 48 atoms: 1 F= -.89291911E+03 E0= -.89290643E+03  d E =-.253439E-01
    E0 / atoms = -892.90643 / 48 = -18.60222 eV
polymorph S179, state S179, 24 atoms: 1 F= -.44644474E+03 E0= -.44643924E+03  d E =-.110088E-01
    E0 / atoms = -446.43924 / 24 = -18.60163 eV
polymorph S175, state S175, 24 atoms: 1 F= -.44644172E+03 E0= -.44643605E+03  d E =-.113324E-01
    E0 / atoms = -446.43605 / 24 = -18.60150 eV
polymorph S117, state S117, 24 atoms: 1 F= -.44642240E+03 E0= -.44641642E+03  d E =-.119508E-01
    E0 / atoms = -446.41642 / 24 = -18.60068 eV
polymorph S174, state S174, 24 atoms: 1 F= -.44639888E+03 E0= -.44639219E+03  d E =-.133775E-01
    E0 / atoms = -446.39219 / 24 = -18.59967 eV
polymorph S166, state S166, 24 atoms: 1 F= -.44639824E+03 E0= -.44639166E+03  d E =-.131615E-01
    E0 / atoms = -446.39166 / 24 = -18.59965 eV
polymorph F1, state F1-37, 36 atoms: 1 F= -.66958150E+03 E0= -.66957529E+03  d E =-.124192E-01
    E0 / atoms = -669.57529 / 36 = -18.59931 eV
polymorph S153, state S153, 36 atoms: 1 F= -.66957272E+03 E0= -.66955817E+03  d E =-.291069E-01
    E0 / atoms = -669.55817 / 36 = -18.59884 eV
polymorph F1, state F1-263, 36 atoms: 1 F= -.66949096E+03 E0= -.66948417E+03  d E =-.135846E-01
    E0 / atoms = -669.48417 / 36 = -18.59678 eV
polymorph F1, state F1-701, 36 atoms: 1 F= -.66928323E+03 E0= -.66927372E+03  d E =-.190347E-01
    E0 / atoms = -669.27372 / 36 = -18.59094 eV
polymorph S1286, state S1286, 24 atoms: 1 F= -.44596690E+03 E0= -.44595782E+03  d E =-.181530E-01
    E0 / atoms = -445.95782 / 24 = -18.58158 eV
polymorph S1690, state S1690, 36 atoms: 1 F= -.66884182E+03 E0= -.66883326E+03  d E =-.171244E-01
    E0 / atoms = -668.83326 / 36 = -18.57870 eV
polymorph S1857, state S1857, 24 atoms: 1 F= -.44581887E+03 E0= -.44581662E+03  d E =-.449680E-02
    E0 / atoms = -445.81662 / 24 = -18.57569 eV
polymorph F1, state F1-SQS, 36 atoms: 1 F= -.65772563E+03 E0= -.65771228E+03  d E =-.267018E-01
    E0 / atoms = -657.71228 / 36 = -18.26979 eV

VASP's OSZICAR for state F1-1:
       N       E                     dE             d eps       ncg     rms          rms(c)
DAV:   1    -0.686899755035E+03   -0.68690E+03   -0.21575E+01 43296   0.887E+01    0.290E+01
DAV:   2    -0.684730007436E+03    0.21697E+01   -0.16302E+02 44000   0.111E+02    0.597E+01
DAV:   3    -0.670974512541E+03    0.13755E+02   -0.15869E+02 44320   0.507E+01    0.885E+00
DAV:   4    -0.670499656242E+03    0.47486E+00   -0.69130E+00 44840   0.165E+01    0.619E+00
DAV:   5    -0.670241156413E+03    0.25850E+00   -0.90585E-01 46144   0.762E+00    0.507E+00
DAV:   6    -0.669894096120E+03    0.34706E+00   -0.54169E-01 44328   0.743E+00    0.372E+00
DAV:   7    -0.669861874748E+03    0.32221E-01   -0.30860E-01 46176   0.400E+00    0.300E+00
DAV:   8    -0.669742580922E+03    0.11929E+00   -0.14939E-01 44792   0.802E+00    0.866E-01
DAV:   9    -0.669750744546E+03   -0.81636E-02   -0.30377E-01 45760   0.316E+00    0.865E-01
DAV:  10    -0.669758484792E+03   -0.77402E-02   -0.75224E-02 45912   0.182E+00    0.867E-01
DAV:  11    -0.669759569143E+03   -0.10844E-02   -0.91985E-03 44928   0.556E-01    0.923E-01
DAV:  12    -0.669761202980E+03   -0.16338E-02   -0.26350E-03 37664   0.333E-01    0.978E-01
DAV:  13    -0.669758367624E+03    0.28354E-02   -0.12451E-03 39608   0.479E-01    0.838E-01
DAV:  14    -0.669759219916E+03   -0.85229E-03   -0.79887E-02 39712   0.288E+00    0.998E-01
DAV:  15    -0.669760524481E+03   -0.13046E-02   -0.17939E-02 45400   0.692E-01    0.114E+00
DAV:  16    -0.669761905686E+03   -0.13812E-02   -0.21720E-03 42648   0.362E-01    0.120E+00
DAV:  17    -0.669757033104E+03    0.48726E-02   -0.22340E-03 39384   0.561E-01    0.887E-01
DAV:  18    -0.669753819846E+03    0.32133E-02   -0.35041E-03 42360   0.465E-01    0.607E-01
DAV:  19    -0.669753623299E+03    0.19655E-03   -0.71448E-04 38696   0.220E-01    0.558E-01
DAV:  20    -0.669752072713E+03    0.15506E-02   -0.16753E-03 38696   0.363E-01    0.340E-01
DAV:  21    -0.669751209095E+03    0.86362E-03   -0.22010E-03 41336   0.422E-01    0.141E-01
DAV:  22    -0.669751204938E+03    0.41569E-05   -0.48972E-04 34808   0.225E-01    0.999E-02
DAV:  23    -0.669751180135E+03    0.24803E-04   -0.49900E-04 28696   0.257E-01    0.681E-02
DAV:  24    -0.669751253009E+03   -0.72873E-04   -0.41557E-04 34048   0.144E-01    0.124E-01
DAV:  25    -0.669751210908E+03    0.42101E-04   -0.82160E-05 24816   0.129E-01    0.967E-02
DAV:  26    -0.669751199381E+03    0.11527E-04   -0.18291E-05 17296   0.655E-02    0.821E-02
DAV:  27    -0.669751180918E+03    0.18463E-04   -0.81787E-05 23520   0.873E-02    0.556E-02
DAV:  28    -0.669751181543E+03   -0.62447E-06   -0.25650E-05 18544   0.438E-02
   1 F= -.66975118E+03 E0= -.66974317E+03  d E =-.160329E-01

VASP's OUTCAR for state F1-1, positions and forces, with the atoms in the order O O O O O O O O O O O O Na Na Na Na Na Na Ag Ag Ag Ag Ag Ag In In In In In In Hg Hg Hg Hg Hg Hg:
 POSITION                                       TOTAL-FORCE (eV/Angst)
 -----------------------------------------------------------------------------------
     -4.79428      1.61584    -18.82822        -0.004290      0.000000      0.001695
     -4.51672     -0.00000     -1.38502        -0.000265      0.000000      0.007382
     -0.74071     -0.00000     -3.65794         0.008324     -0.000000     -0.008706
     -5.79164     -0.00000    -16.56188         0.001560      0.000000      0.031630
     -2.02781     -0.00000    -18.81989        -0.002354     -0.000000     -0.002767
     -1.74221     -1.61584     -1.38446         0.001964      0.000000      0.002619
     -6.43021      0.00000     -3.65967         0.002111     -0.000000     -0.017952
     -2.90455     -1.61584    -16.49036        -0.003630      0.000000      0.004236
     -7.63069     -0.00000    -18.85145         0.008151     -0.000000     -0.000315
     -7.31924     -1.61584     -1.33549         0.000803      0.000000      0.003770
     -3.59087     -1.61584     -3.69064        -0.009892      0.000000      0.003854
     -8.54913      1.61584    -16.46545         0.012538      0.000000      0.006409
     -5.73321     -0.00000    -20.36934        -0.002971      0.000000      0.004481
     -2.10937      0.00000    -15.09333         0.008455     -0.000000     -0.010147
     -2.97114      1.61584    -20.33545         0.000339      0.000000      0.005176
     -7.49038     -0.00000    -15.09767        -0.010251     -0.000000     -0.004204
     -8.54192      1.61584    -20.36702         0.000614      0.000000      0.003534
     -7.17807      1.61584     -5.08054         0.004339     -0.000000     -0.000302
     -1.45879     -1.61584    -10.18075         0.006919      0.000000      0.106440
     -1.67648     -0.00000     -5.66575        -0.046940      0.000000      0.010124
     -7.45228      1.61584     -9.67300        -0.047432     -0.000000     -0.113076
     -3.99613     -1.61584     -5.92225         0.032022     -0.000000     -0.028021
     -2.88857     -0.00000     -8.13011         0.019652      0.000000      0.001682
     -6.20027      0.00000    -11.72245        -0.042788      0.000000      0.017692
     -6.66915      1.61584    -17.69367        -0.012968     -0.000000     -0.002063
     -2.66221      0.00000     -2.57641        -0.008204      0.000000      0.002792
     -3.90576     -0.00000    -17.60659         0.017541      0.000000      0.007423
     -8.25795     -0.00000     -2.47891         0.001742      0.000000      0.011753
     -9.47799     -0.00000    -17.69502        -0.001732      0.000000      0.010003
     -5.45127     -1.61584     -2.54933         0.006455      0.000000      0.014348
     -8.72669     -0.00000     -7.57963        -0.033524      0.000000      0.020014
     -4.91968      1.61584    -13.88200        -0.030693     -0.000000     -0.093117
     -4.52236     -1.61584     -9.93807         0.047907      0.000000      0.034783
     -5.81511     -0.00000     -7.47279         0.083107      0.000000      0.027692
     -8.48260      1.61584    -12.53468         0.046999     -0.000000     -0.001492
     -2.94864     -0.00000    -12.12831        -0.053607     -0.000000     -0.057365
 -----------------------------------------------------------------------------------
    total drift:                                0.000344     -0.000921     -0.043676
